# A pull to the peak of the stress for S1: K2CrPdO5

Its self-consistent runs, the preliminary ones and those for corrections included. Energies and band edges depend on the cutoff and k-points, and different programs and functionals share no zero. A gap that is reported also takes in k-points off these meshes
| Program | Functional | Cutoff (eV) | Cell | Å³/atom | k-points | Energy (eV) | Band edges on its mesh (eV) | Pressure (GPa) | Largest force (eV/Å) |
| --- | --- | --- | --- | --- | --- | --- | --- | --- | --- |
| Our DFT code | r2scan+rvv10 | 500 | K8Pd4Cr4O20 | 16.723 | 14 | −65172.62905 | 5.9202 6.6904 | 0.003 | 0.0065 |
| Our DFT code | r2scan+rvv10 | 500 | K8Pd4Cr4O20 | 16.723 | 36 | −65172.62903 | 5.9202 6.6792 | 0.003 | 0.0065 |
| Our DFT code | r2scan+rvv10 | 500 | K8Pd4Cr4O20 | 16.723 | 25 | −65172.62908 | 5.9202 6.6779 | 0.003 | 0.0065 |
| Our DFT code | r2scan+rvv10 | 500 | K8Pd4Cr4O20 | 16.795 | 21 | −65172.62185 | 5.7970 6.6396 | −0.171 | 0.0013 |
| Our DFT code | r2scan+rvv10 | 500 | K8Pd4Cr4O20 | 16.964 | 21 | −65172.61409 | 5.7100 6.5426 | −0.384 | 0.0013 |
| Our DFT code | r2scan+rvv10 | 500 | K8Pd4Cr4O20 | 16.964 | 21 | −65172.61115 | 5.7229 6.5391 | −0.395 | 0.0015 |
| Our DFT code | r2scan+rvv10 | 500 | K8Pd4Cr4O20 | 16.795 | 21 | −65172.61822 | 5.8063 6.6373 | −0.125 | 0.0015 |
| Our DFT code | r2scan+rvv10 | 500 | K8Pd4Cr4O20 | 16.748 | 21 | −65172.62255 | 5.8149 6.6687 | −0.116 | 0.0023 |
| Our DFT code | r2scan+rvv10 | 500 | K8Pd4Cr4O20 | 16.751 | 21 | −65172.62254 | 5.8139 6.6665 | −0.119 | 0.0005 |
| Our DFT code | r2scan+rvv10 | 500 | K8Pd4Cr4O20 | 16.823 | 21 | −65172.52125 | 5.6534 6.6347 | −0.383 | 0.0018 |
| Our DFT code | r2scan+rvv10 | 500 | K8Pd4Cr4O20 | 16.934 | 21 | −65172.52305 | 5.6001 6.5663 | −0.509 | 0.0004 |
| Our DFT code | r2scan+rvv10 | 500 | K8Pd4Cr4O20 | 16.907 | 21 | −65172.52328 | 5.6134 6.5830 | −0.480 | 0.0014 |
| Our DFT code | r2scan+rvv10 | 500 | K8Pd4Cr4O20 | 17.087 | 21 | −65172.21626 | 5.5513 6.4966 | −0.882 | 0.0008 |
| Our DFT code | r2scan+rvv10 | 500 | K8Pd4Cr4O20 | 17.140 | 21 | −65172.21675 | 5.5249 6.4646 | −0.943 | 0.0010 |
| Our DFT code | r2scan+rvv10 | 500 | K8Pd4Cr4O20 | 17.347 | 21 | −65171.72689 | 5.4463 6.3686 | −1.335 | 0.0008 |
| Our DFT code | r2scan+rvv10 | 500 | K8Pd4Cr4O20 | 17.379 | 21 | −65171.72707 | 5.4296 6.3500 | −1.371 | 0.0009 |
| Our DFT code | r2scan+rvv10 | 500 | K8Pd4Cr4O20 | 17.593 | 21 | −65171.32689 | 5.2156 6.2096 | −1.130 | 0.0042 |
| Our DFT code | r2scan+rvv10 | 500 | K8Pd4Cr4O20 | 17.755 | 21 | −65171.34955 | 5.1357 6.1246 | −1.291 | 0.0068 |
| Our DFT code | r2scan+rvv10 | 500 | K8Pd4Cr4O20 | 17.796 | 21 | −65171.35548 | 5.1190 6.1055 | −1.326 | 0.0072 |
| Our DFT code | r2scan+rvv10 | 500 | K8Pd4Cr4O20 | 17.792 | 21 | −65171.35677 | 5.1230 6.1101 | −1.318 | 0.0103 |
| Our DFT code | r2scan+rvv10 | 500 | K8Pd4Cr4O20 | 17.785 | 21 | −65171.35704 | 5.1244 6.1119 | −1.316 | 0.0083 |
| Our DFT code | r2scan+rvv10 | 500 | K8Pd4Cr4O20 | 17.263 | 21 | −65171.99366 | 5.4775 6.4046 | −1.170 | 0.0017 |
| Our DFT code | r2scan+rvv10 | 500 | K8Pd4Cr4O20 | 17.588 | 21 | −65171.59900 | 5.2041 6.2142 | −1.021 | 0.0053 |
| Our DFT code | r2scan+rvv10 | 500 | K8Pd4Cr4O20 | 17.662 | 10 | −65171.60473 | 5.1691 6.1818 | −1.094 | 0.0063 |
| Our DFT code | r2scan+rvv10 | 500 | K8Pd4Cr4O20 | 17.685 | 10 | −65171.60638 | 5.1605 6.1671 | −1.118 | 0.0082 |
| Our DFT code | r2scan+rvv10 | 500 | K8Pd4Cr4O20 | 17.681 | 10 | −65171.60667 | 5.1623 6.1688 | −1.114 | 0.0062 |
| Our DFT code | r2scan+rvv10 | 500 | K8Pd4Cr4O20 | 17.322 | 21 | −65171.86552 | 5.4542 6.3764 | −1.282 | 0.0125 |
| Our DFT code | r2scan+rvv10 | 500 | K8Pd4Cr4O20 | 17.533 | 21 | −65171.70915 | 5.2260 6.2390 | −0.928 | 0.0011 |
| Our DFT code | r2scan+rvv10 | 500 | K8Pd4Cr4O20 | 17.613 | 10 | −65171.71605 | 5.1928 6.2033 | −1.019 | 0.0042 |
| Our DFT code | r2scan+rvv10 | 500 | K8Pd4Cr4O20 | 17.640 | 10 | −65171.71780 | 5.1827 6.1868 | −1.035 | 0.0101 |
